# A search for the full decomposition for S9: AlAsXeO5

Its self-consistent runs, the preliminary ones and those for corrections included. Energies and band edges depend on the cutoff and k-points, and different programs and functionals share no zero
| Program | Functional | Cutoff (eV) | Cell | Å³/atom | k-points | Energy (eV) | Pressure (GPa) | Largest force (eV/Å) |
| --- | --- | --- | --- | --- | --- | --- | --- | --- |
| VASP | r2scan+rvv10 (spin) | 500 | O8 | 12.975 | 12 | −45.84282 |  | 0.6843 |
| VASP | r2scan+rvv10 (spin) | 600 | O8 | 16.455 | 12 | −46.56322 | 0.073 | 0.0369 |
| VASP | r2scan+rvv10 (spin) | 600 | O8 | 16.382 | 9 | −46.56355 | 0.006 | 0.0039 |
| VASP | r2scan+rvv10 | 500 | O8 | 16.382 | 9 | −40.87446 |  | 0.2180 |
| VASP | r2scan+rvv10 (spin) | 500 | O8 | 16.382 | 9 | −46.54379 |  | 0.1064 |
| VASP | r2scan+rvv10 (spin) | 500 | O8 | 16.382 | 9 | −46.54180 |  | 0.0977 |
| VASP | r2scan+rvv10 (spin) | 500 | O16 | 16.382 | 9 | −93.07049 |  | 0.0945 |
| VASP | r2scan+rvv10 (spin) | 500 | O16 | 16.382 | 10 | −93.08611 |  | 0.0902 |
| VASP | r2scan+rvv10 (spin) | 600 | O8 | 16.382 | 26 | −46.56329 | −0.103 | 0.0045 |
| VASP | r2scan+rvv10 (spin) | 500 | O8 | 12.975 | 24 | −45.84319 |  | 0.6848 |
| VASP | r2scan+rvv10 (spin) | 500 | O8 | 12.975 | 24 | −46.15198 |  | 0.6853 |
| VASP | r2scan+rvv10 (spin) | 500 | O16 | 12.975 | 22 | −92.15458 |  | 0.7489 |
| VASP | r2scan+rvv10 (spin) | 500 | Xe4 | 72.610 | 8 | −93.58586 |  | 0.0000 |
| VASP | r2scan+rvv10 | 600 | Xe4 | 57.810 | 4 | −93.69033 | −0.002 | 0.0000 |
| VASP | r2scan+rvv10 | 600 | Xe4 | 57.743 | 8 | −93.69119 | −0.000 | 0.0000 |
| VASP | r2scan+rvv10 | 600 | Xe4 | 57.743 | 16 | −93.69341 | −0.006 | 0.0000 |
| VASP | r2scan+rvv10 (spin) | 500 | Al1As1O4 | 8.993 | 24 | −57.46980 |  | 0.1347 |
| VASP | r2scan+rvv10 | 600 | Al1As1O4 | 8.895 | 16 | −57.47299 | 0.060 | 0.0092 |
| VASP | r2scan+rvv10 | 600 | Al1As1O4 | 8.895 | 72 | −57.47618 | 0.079 | 0.0066 |
| VASP | r2scan+rvv10 (spin) | 500 | Al3As3O12 | 13.864 | 7 | −171.60221 |  | 0.0363 |
| VASP | r2scan+rvv10 | 600 | Al3As3O12 | 13.292 | 7 | −171.64884 | −0.010 | 0.0197 |
| VASP | r2scan+rvv10 | 600 | Al3As3O12 | 13.292 | 17 | −171.64887 | 0.006 | 0.0193 |
| VASP | r2scan+rvv10 (spin) | 500 | Al1As1 | 22.910 | 10 | −22.15763 |  | 0.0000 |
| VASP | r2scan+rvv10 | 600 | Al1As1 | 22.750 | 8 | −22.08535 | −0.027 | 0.0000 |
| VASP | r2scan+rvv10 | 600 | Al1As1 | 22.750 | 22 | −22.18988 | −0.251 | 0.0000 |
